# Powder patterns and thermal motion: BaSrHgPbO4, polymorph S6

DFT here is VASP in r²SCAN+rVV10.

The nominal charges in BaSrHgPbO4 are Ba +2, Sr +2, Hg +2, Pb +2 and O -2.

Conventional cell of polymorph S6 at 300 K, from DFT's static cell and the learned potential's expansion by zero-point and thermal motion together
| Space group | a (Å) | b | c | α (°) | β | γ |
| --- | --- | --- | --- | --- | --- | --- |
| P1 | 7.184 | 13.449 | 14.915 | 114.8 | 99.5 | 92.2 |

Its highest X-ray peaks from 2θ = 3.1° to 70°, simulated for a wavelength of 1.5406 Å and lines 0.12° wide, each given by the reflection that adds the most at its top, and how far the learned potential's own cell would shift that
| h k l | d (Å) | 2θ (°) | Peak's height (highest = 100) | Shift in 2θ (°) |
| --- | --- | --- | --- | --- |
| 2 −2 0 | 3.214 | 27.73 | 67 | 0.05 |
| 0 4 0 | 3.031 | 29.44 | 50 | 0.06 |
| 1 −1 4 | 3.006 | 29.70 | 47 | 0.13 |
| 0 4 −4 | 2.963 | 30.14 | 30 | 0.09 |
| −1 1 4 | 2.894 | 30.87 | 100 | 0.02 |
| 2 2 −4 | 2.742 | 32.64 | 30 | −0.11 |

Mean square displacements in S6 at 300 K, in the learned potential (Å²)
| O | Sr | Ba | Hg | Pb |
| --- | --- | --- | --- | --- |
| 0.0132 | 0.0095 | 0.0101 | 0.0115 | 0.0135 |

Limits and warnings
Texture, absorption, anomalous scattering and diffuse scattering are left out.
Neutrons are strongly absorbed by natural Hg, and that absorption is left out.
No separate long-range electric term is added to the phonons, so the splitting of longitudinal from transverse optical modes is missing at Γ and rough near it.
